# Local structure and the atoms' vibrations: Ga2Sb5F21, polymorph S8

The nominal charges in Ga2Sb5F21 are Ga +3, Sb +3 and F -1.

Local structure and the atoms' vibrations of polymorph S8: near contacts, from the learned potential's harmonic phonons
| Pair | Contacts in the primitive cell | Mean length (Å) | Static variance (Å²) | Thermal σ² at 20 K (Å²) | At 300 K | Range of lengths (Å) | Range of σ² at 300 K |
| --- | --- | --- | --- | --- | --- | --- | --- |
| Ga–F | 12 | 1.882 | 0.0005 | 0.0025 | 0.0036 | 1.861 to 1.934 | 0.0031 to 0.0044 |
| Sb–F | 20 | 2.031 | 0.0147 | 0.0026 | 0.0045 | 1.904 to 2.218 | 0.0020 to 0.0091 |

The atoms' vibrations in S8, where β is the reduced partition function ratio for a nominal isotope one unit heavier than the element's mean mass
| Element | Kinetic energy at 300 K (meV) | Mean force constant (N/m) | 1000 ln β per mass unit at 300 K | At 600 K |
| --- | --- | --- | --- | --- |
| F | 47.06 | 136 | 16.01 | 4.26 |
| Ga | 45.21 | 380 | 3.52 | 0.92 |
| Sb | 42.14 | 353 | 1.06 | 0.28 |

Limits and warnings
The motion is harmonic, so the peaks are symmetric. These values have no error bar of their own.
With the force constants interpolated between the supercell's own wave vectors, S8 has imaginary modes down to 0.25i THz, which are left out of any sum that meets them. At q = (−1/15, 1/15, 1/15) in the conventional cell's reciprocal axes, interpolation gives 0.25i THz, and a supercell that holds that wave vector gives 0.27 THz. So that mode is an artefact of the interpolation.
In S8 49% of the rms force at 600 K isn't harmonic, so its values at that temperature and above are rough.
No separate long-range electric term is added to the phonons, so the splitting of longitudinal from transverse optical modes is missing at Γ and rough near it.

Wall time and hardware
The phonons, the pair distributions and the neutron spectra together, in the learned potential, for S8 (28 atoms in the cell): 41 s on one H100 and 20 CPU cores, both shared with up to five other calculations.
